# Powder patterns and thermal motion: Sr2HSN, polymorph S2

DFT here is VASP in r²SCAN+rVV10.

The nominal charges in Sr2HSN are Sr +2, H +1, S -2 and N -3.

Conventional cell of polymorph S2 at 300 K, from DFT's static cell and the learned potential's expansion by zero-point and thermal motion together
| Space group | a (Å) | b | c | α (°) | β | γ |
| --- | --- | --- | --- | --- | --- | --- |
| Pmn2_1 | 4.032 | 24.084 | 6.038 | 90.0 | 90.0 | 90.0 |

Its highest X-ray peaks from 2θ = 3.1° to 70°, simulated for a wavelength of 1.5406 Å and lines 0.12° wide, each given by the reflection that adds the most at its top, and how far the learned potential's own cell would shift that
| h k l | d (Å) | 2θ (°) | Peak's height (highest = 100) | Shift in 2θ (°) |
| --- | --- | --- | --- | --- |
| 1 0 1 | 3.353 | 26.56 | 54 | 0.12 |
| 0 0 2 | 3.019 | 29.56 | 33 | 0.22 |
| 1 6 0 | 2.845 | 31.42 | 100 | 0.02 |
| 1 6 2 | 2.070 | 43.68 | 39 | 0.18 |
| 2 0 0 | 2.016 | 44.92 | 19 | 0.14 |
| 0 12 0 | 2.007 | 45.14 | 13 | −0.08 |

Mean square displacements in S2 at 300 K, in the learned potential (Å²)
| H | N | S | Sr |
| --- | --- | --- | --- |
| 0.0332 | 0.0102 | 0.0086 | 0.0082 |

Limits and warnings
Texture, absorption, anomalous scattering and diffuse scattering are left out.
In S2 52% of the rms force at 100 K isn't harmonic, so its values at that temperature and above are rough.
No separate long-range electric term is added to the phonons, so the splitting of longitudinal from transverse optical modes is missing at Γ and rough near it.
Ordinary hydrogen gives neutrons a large incoherent background, and the deuteride's strengths would differ.
